# A search for the first reaction for F1-1: BaSrHgPbO4

Its self-consistent runs, the preliminary ones and those for corrections included. Energies and band edges depend on the cutoff and k-points, and different programs and functionals share no zero
| Program | Functional | Cutoff (eV) | Cell | Å³/atom | k-points | Energy (eV) | Pressure (GPa) | Largest force (eV/Å) |
| --- | --- | --- | --- | --- | --- | --- | --- | --- |
| VASP | r2scan+rvv10 (spin) | 500 | Ba2Pb1O4 | 17.839 | 9 | −149.28579 |  | 0.1005 |
| VASP | r2scan+rvv10 | 600 | Ba2Pb1O4 | 17.578 | 8 | −149.29722 | 0.024 | 0.0117 |
| VASP | r2scan+rvv10 | 600 | Ba2Pb1O4 | 17.578 | 20 | −149.29986 | 0.033 | 0.0141 |
| VASP | r2scan+rvv10 (spin) | 500 | Sr4Pb2O8 | 15.705 | 12 | −268.10270 |  | 0.0444 |
| VASP | r2scan+rvv10 | 600 | Sr4Pb2O8 | 15.523 | 8 | −268.10927 | −0.017 | 0.0039 |
| VASP | r2scan+rvv10 | 600 | Sr4Pb2O8 | 15.523 | 30 | −268.11387 | 0.020 | 0.0048 |
| VASP | r2scan+rvv10 (spin) | 500 | Ba2Pb2O6 | 15.855 | 8 | −220.21707 |  | 0.0173 |
| VASP | r2scan+rvv10 | 600 | Ba2Pb2O6 | 15.652 | 8 | −220.22724 | 0.029 | 0.0036 |
| VASP | r2scan+rvv10 | 600 | Ba2Pb2O6 | 15.652 | 27 | −220.23679 | 0.024 | 0.0059 |
| VASP | r2scan+rvv10 (spin) | 500 | Sr1Hg1O2 | 20.309 | 10 | −87.27062 |  | 0.0462 |
| VASP | r2scan+rvv10 | 600 | Sr1Hg1O2 | 19.887 | 8 | −87.28495 | 0.072 | 0.0014 |
| VASP | r2scan+rvv10 | 600 | Sr1Hg1O2 | 19.887 | 35 | −87.28610 | 0.048 | 0.0017 |
| VASP | r2scan+rvv10 (spin) | 500 | Ba2Pb2O6 | 15.847 | 10 | −220.20980 |  | 0.0845 |
| VASP | r2scan+rvv10 | 600 | Ba2Pb2O6 | 15.645 | 10 | −220.22700 | 0.069 | 0.0088 |
| VASP | r2scan+rvv10 | 600 | Ba2Pb2O6 | 15.645 | 39 | −220.23653 | 0.076 | 0.0135 |
| VASP | r2scan+rvv10 (spin) | 500 | Sr3Hg3O6 | 20.316 | 5 | −261.80699 |  | 0.0260 |
| VASP | r2scan+rvv10 | 600 | Sr3Hg3O6 | 19.912 | 4 | −261.85333 | −0.026 | 0.0101 |
| VASP | r2scan+rvv10 | 600 | Sr3Hg3O6 | 19.912 | 19 | −261.85785 | 0.006 | 0.0109 |
| VASP | r2scan+rvv10 (spin) | 500 | Ba2Pb2O6 | 15.795 | 6 | −220.20605 |  | 0.0084 |
| VASP | r2scan+rvv10 | 600 | Ba2Pb2O6 | 15.629 | 6 | −220.21441 | 0.002 | 0.0016 |
| VASP | r2scan+rvv10 | 600 | Ba2Pb2O6 | 15.629 | 18 | −220.22727 | −0.014 | 0.0047 |
| VASP | r2scan+rvv10 (spin) | 500 | Ba6Pb4O14 | 17.016 | 6 | −518.83540 |  | 0.1139 |
| VASP | r2scan+rvv10 | 600 | Ba6Pb4O14 | 16.775 | 6 | −518.87009 | 0.028 | 0.0116 |
| VASP | r2scan+rvv10 | 600 | Ba6Pb4O14 | 16.775 | 18 | −518.87714 | 0.028 | 0.0124 |
